# Thermal conductivity of the lattice: NiH2BrN, polymorph S4

The nominal charges in NiH2BrN are Ni +2, H +1, Br -1 and N -3.

Thermal conductivity of the lattice of polymorph S4, from three-phonon and isotope scattering in the learned potential (phono3py, relaxation times, with the terms between branches)
| T (K) | Mean over directions (W/(m K)) | Share from coherence between branches |
| --- | --- | --- |
| 100 | 6.09 | 4% |
| 200 | 3.15 | 12% |
| 300 | 2.29 | 20% |
| 600 | 1.50 | 38% |
| 900 | 1.25 | 50% |

At 300 K, in W/(m K)
| Mean | Error bar | Along a | Along b | Along c | Mean with 30 nm grains |
| --- | --- | --- | --- | --- | --- |
| 2.3 | ±0.6 | 2.92 | 1.92 | 2.11 | 1.76 |

Sources of the error bar of S4, added in quadrature
| Source | Arithmetic | Change (W/(m K)) |
| --- | --- | --- |
| Mesh, carried on to an endless one | (2.294 − 2.085)/(∛(360/144) − 1) | 0.585 |
| Range of the constants | 2.170 − 2.085 | 0.085 |

Diffusivity κ/C and effusivity √(κC) of S4, from the mean conductivity and the harmonic heat capacity
| T (K) | κ (W/(m K)) | C (MJ/(m³ K)) | Diffusivity (mm²/s) | Effusivity (W √s/(m² K)) |
| --- | --- | --- | --- | --- |
| 100 | 6.09 | 1.08 | 5.64 | 2560 |
| 300 | 2.29 | 1.94 | 1.18 | 2110 |
| 600 | 1.50 | 2.44 | 0.614 | 1910 |

The modes of S4 at 300 K, with medians weighted by the heat carried as particles
| Median frequency (THz) | Speed (km/s) | Lifetime (ps) | Mean free path (nm) |
| --- | --- | --- | --- |
| 1.5 | 1.94 | 4.6 | 9.1 |

Anharmonicity of S4
| T (K) | Width ÷ frequency, capped at 100%, mean by heat capacity | Heat capacity in overdamped modes | Anharmonic share of the rms force |
| --- | --- | --- | --- |
| 100 | 0.8% | 0.0% | 44% |
| 300 | 2.0% | 0.0% | 48% |
| 600 | 3.6% | 0.0% | 58% |

Limits and warnings
The bar is the mean's alone, and covers the mesh and the range of the third-order constants, but those constants weren't tested against DFT for S4. It doesn't cover the harmonic supercell's size, four-phonon scattering, the shift of frequencies with temperature or defects, which may matter more. The values along a, b and c understate the anisotropy: on the same mesh the principal values of S4 at 300 K are 0.910, 2.91 and 3.06 W/(m K).
The formula for the coherence counts beating within one layer, chain or molecular unit as flow, even where no force joins that unit to the next. So it can overstate the conductivity across weak bonds, and with it the mean, which the bar doesn't cover.
The potential has no spins, so magnetic order, its heat capacity and its coupling to the lattice are left out.
In S4 44% of the rms force at 100 K isn't harmonic, so its values at that temperature and above are rough.
No separate long-range electric term is added to the phonons, so the splitting of longitudinal from transverse optical modes is missing at Γ and rough near it.
The values are for a perfect crystal, and assume that the phase survives at each temperature.

Wall time and hardware
The test of anharmonicity, the third-order constants and phono3py's three runs, in the learned potential, for S4 (20 atoms in the cell): 603 s on one H100 and 20 CPU cores, both shared with up to five other calculations.




Further known sources of error: the mesh of k-points or wave vectors; the Lorentzian lines, which overstate the terms between branches.